# Phonons of S1 in DFT: TiRe6Si2O18

Calculated with VASP (r²SCAN+rVV10) and phonopy.

## The displacements

| Run | Atom | Displacement (Å) | Energy above the undisplaced cell (meV) | Restoring force over displacement (eV/Å²) | Electronic steps |
| --- | --- | --- | --- | --- | --- |
| 1 | O 1 | −0.0173 −0.0100 0.0000 | 3.86 | 17.719 | 16 |
| 2 | O 1 | 0.0000 0.0000 −0.0200 | 4.47 | 18.771 | 15 |
| 3 | O 4 | −0.0173 0.0100 0.0000 | 4.83 | 22.622 | 18 |
| 4 | O 4 | 0.0000 0.0000 −0.0200 | 4.29 | 21.323 | 12 |
| 5 | O 7 | −0.0173 −0.0100 0.0000 | 4.74 | 22.040 | 15 |
| 6 | O 7 | 0.0000 0.0000 −0.0200 | 5.03 | 21.784 | 13 |
| 7 | Si 55 | −0.0086 −0.0050 −0.0173 | 5.66 | 28.812 | 16 |
| 8 | Ti 61 | −0.0086 −0.0050 −0.0173 | 4.62 | 21.531 | 16 |
| 9 | Re 64 | −0.0086 −0.0050 −0.0173 | 9.21 | 44.499 | 16 |
| 10 | Re 67 | −0.0086 −0.0050 −0.0173 | 9.59 | 43.102 | 15 |
| 11 | O 1 | 0.0173 0.0100 0.0000 | 3.91 | 18.000 | 15 |
| 12 | O 1 | 0.0000 0.0000 0.0200 | 3.33 | 19.574 | 13 |
| 13 | O 4 | 0.0173 −0.0100 0.0000 | 4.84 | 22.473 | 17 |
| 14 | O 4 | 0.0000 0.0000 0.0200 | 4.41 | 21.514 | 13 |
| 15 | O 7 | 0.0173 0.0100 0.0000 | 4.73 | 22.177 | 15 |
| 16 | O 7 | 0.0000 0.0000 0.0200 | 4.40 | 22.178 | 13 |
| 17 | Si 55 | 0.0086 0.0050 0.0173 | 6.49 | 28.778 | 16 |
| 18 | Re 64 | 0.0086 0.0050 0.0173 | 9.21 | 44.499 | 16 |
| 19 | Re 67 | 0.0086 0.0050 0.0173 | 8.27 | 43.121 | 15 |
| 20 | Ti 61 | 0.0086 0.0050 0.0173 | 4.62 | 21.527 | 16 |

## The run that the report quotes

```
DAV:  10    -0.155022804558E+04   -0.58766E-04   -0.19707E-03 14640   0.256E-01    0.585E-01
DAV:  11    -0.155022795378E+04    0.91801E-04   -0.78953E-04 14728   0.148E-01    0.327E-01
DAV:  12    -0.155022780576E+04    0.14802E-03   -0.32336E-04 13944   0.110E-01    0.171E-01
DAV:  13    -0.155022773641E+04    0.69355E-04   -0.24184E-04 14336   0.782E-02    0.760E-02
DAV:  14    -0.155022773766E+04   -0.12537E-05   -0.81173E-05 13664   0.407E-02    0.692E-02
DAV:  15    -0.155022773021E+04    0.74530E-05   -0.20274E-05 10472   0.200E-02    0.517E-02
DAV:  16    -0.155022773038E+04   -0.17296E-06   -0.34686E-06  6304   0.147E-02
   1 F= -.15502277E+04 E0= -.15502277E+04  d E =-.881144E-07
```

```
  FREE ENERGIE OF THE ION-ELECTRON SYSTEM (eV)
  ---------------------------------------------------
  free  energy   TOTEN  =     -1550.22773038 eV

  energy  without entropy=    -1550.22773029  energy(sigma->0) =    -1550.22773034
 POSITION                                       TOTAL-FORCE (eV/Angst)
 -----------------------------------------------------------------------------------
     -6.16972     -2.68969    -12.71855         0.000926      0.000531      0.033373
     -8.47813      1.30860    -12.71855         0.000471      0.000416      0.033150
     -3.86131      1.30860    -12.71855         0.000979      0.001678      0.033771
     -8.52321     -1.23051     -3.67969         0.000690      0.000513     -0.002160
     -3.90639     -1.23051     -3.67969         0.003135      0.000835      0.010464
     -6.21480      2.76778     -3.67969        -0.000314      0.002913     -0.005370
    -10.66849     -0.00000     -8.18623         0.018153     -0.052179     -0.094807
     -6.05166     -0.00000     -8.18623         0.000711      0.003023      0.009185
     -1.43484      0.00000     -8.18623         0.023057      0.007982      0.007265
     -5.33424     -1.24261     -5.73918        -0.014752     -0.101831     -0.160400
     -7.64266      2.75568     -5.73918        -0.009878     -0.005210     -0.026486
     -9.95107     -1.24261     -5.73918        -0.001787     -0.008748     -0.024672
     -5.32726     -1.23051    -10.24572         0.001317      0.000474      0.010795
     -7.63567      2.76778    -10.24572         0.002096      0.003106      0.004086
     -9.94408     -1.23051    -10.24572         0.000307      0.005237      0.007124
     -5.37234     -1.30860     -1.20686         0.001058      0.002696     -0.027451
     -7.68075      2.68969     -1.20686         0.000772      0.003063     -0.027343
     -9.98917     -1.30860     -1.20686         0.000876      0.002488     -0.027266
     -6.21480     -2.76778     -3.67969        -0.001467     -0.000737      0.003446
     -8.52321      1.23051     -3.67969         0.005057      0.001305      0.006027
     -3.90639      1.23051     -3.67969        -0.000378     -0.000787     -0.001976
     -6.20782     -2.75568     -8.18623        -0.144079     -0.056838     -0.169864
     -8.51623      1.24261     -8.18623        -0.004660     -0.004702      0.009033
     -3.89940      1.24261     -8.18623         0.000142     -0.011903      0.013312
    -12.33944     -0.00000     -1.20686        -0.002642      0.000100     -0.027462
     -7.72261      0.00000     -1.20686        -0.002109      0.000106     -0.027496
     -3.10579      0.00000     -1.20686        -0.001506     -0.001260     -0.028009
    -12.41563      0.00000     -5.73918        -0.001539      0.002377     -0.093088
     -7.79881     -0.00000     -5.73918         0.023218     -0.007411     -0.032538
     -3.18198     -0.00000     -5.73918         0.003889     -0.002187     -0.024373
    -12.42960     -0.00000    -10.24572        -0.006563      0.004919      0.017210
     -7.81278     -0.00000    -10.24572        -0.001931      0.000509      0.002605
     -3.19595      0.00000    -10.24572        -0.000215      0.001674     -0.000412
     -8.51623     -1.24261     -8.18623        -0.018173      0.012347      0.001126
     -3.89940     -1.24261     -8.18623        -0.023646      0.034160     -0.077902
     -6.20782      2.75568     -8.18623        -0.007847      0.008846      0.007949
     -8.47813     -1.30860    -12.71855         0.001383     -0.000090      0.032830
     -3.86131     -1.30860    -12.71855         0.000460     -0.001481      0.033583
     -6.16972      2.68969    -12.71855        -0.000000     -0.000371      0.033250
    -10.65452     -0.00000     -3.67969        -0.003803     -0.003714      0.008868
     -6.03769     -0.00000     -3.67969         0.000220     -0.000401     -0.001894
     -1.42087      0.00000     -3.67969         0.001021     -0.001090     -0.002463
    -10.74468     -0.00000    -12.71855        -0.001485      0.000836      0.033275
     -6.12786      0.00000    -12.71855        -0.001330     -0.000224      0.033530
     -1.51104     -0.00000    -12.71855        -0.001971     -0.000575      0.033873
     -7.64266     -2.75568     -5.73918        -0.001560     -0.002710     -0.023997
     -9.95107      1.24261     -5.73918        -0.108616      0.015450     -0.170648
     -5.33424      1.24261     -5.73918        -0.003634      0.013847     -0.021216
     -7.68075     -2.68969     -1.20686         0.001551     -0.002076     -0.027714
     -9.98917      1.30860     -1.20686         0.001609     -0.001411     -0.028116
     -5.37234      1.30860     -1.20686         0.001818     -0.003879     -0.025862
     -7.63567     -2.76778    -10.24572         0.006346     -0.003479      0.010183
     -9.94408      1.23051    -10.24572        -0.000307     -0.005555      0.010033
     -5.32726      1.23051    -10.24572         0.000199     -0.002597      0.003490
      0.00000      0.00000     -9.21152        -0.038731     -0.037860     -0.066132
     -9.23365     -0.00000     -9.21152         0.034521     -0.004537     -0.045182
     -4.61682     -0.00000     -9.21152         0.006907      0.013464     -0.028618
      0.00000      0.00000     -4.71389         0.010322      0.006473      0.020619
     -9.23365     -0.00000     -4.71389        -0.033418      0.041593     -0.015453
     -4.61682     -0.00000     -4.71389         0.000914     -0.031551      0.000667
      0.00000      0.00000      0.00000         0.000659     -0.000424     -0.010790
     -9.23365     -0.00000      0.00000         0.000121      0.000001     -0.010261
     -4.61682     -0.00000      0.00000        -0.000853      0.000409     -0.011240
     -4.62545     -2.67050     -6.98005         0.372587      0.214925      0.779283
     -6.92524      1.33276     -6.96271        -0.006681     -0.011618      0.001504
     -2.30841      1.33276     -6.96271        -0.012426      0.000386      0.000519
     -4.61682     -2.66552     -2.46217         0.002917      0.001123      0.024118
     -6.92524      1.33276     -2.46217        -0.002956     -0.000132      0.035935
     -2.30841      1.33276     -2.46217        -0.000095     -0.000138      0.035731
     -4.61682     -2.66552    -11.46325         0.002002      0.002200     -0.053842
     -6.92524      1.33276    -11.46325        -0.000070     -0.000744     -0.041642
     -2.30841      1.33276    -11.46325        -0.001206     -0.002166     -0.040958
     -6.92524     -1.33276     -2.46217         0.001847     -0.001894      0.033680
     -2.30841     -1.33276     -2.46217        -0.005110     -0.002207      0.030888
     -4.61682      2.66552     -2.46217         0.002733      0.003743      0.034666
     -6.92524     -1.33276     -6.96271        -0.004609      0.070898      0.086948
     -2.30841     -1.33276     -6.96271        -0.037427     -0.071389      0.066375
     -4.61682      2.66552     -6.96271        -0.026419     -0.038234      0.044776
     -6.92524     -1.33276    -11.46325        -0.003024      0.002102     -0.046040
     -2.30841     -1.33276    -11.46325         0.000490      0.002445     -0.042309
     -4.61682      2.66552    -11.46325         0.001737     -0.004854     -0.045094
 -----------------------------------------------------------------------------------
    total drift:                               -0.000019     -0.000010     -0.002199
```

## Frequencies at the wave vectors that the supercell holds, in THz

(0.333, 0.333, 0.000): 4.41 4.41 4.64 4.74 4.78 4.78 5.05 5.22 5.22 5.48 5.48 5.81 5.99 5.99 6.19 6.19 6.83 7.38 8.03 8.03 9.96 9.96 10.10 10.19 10.19 10.54 10.54 10.85 10.85 10.97 10.97 11.25 11.56 12.12 12.31 12.31 12.86 13.61 13.79 13.97 14.27 14.65 14.75 14.75 14.80 14.80 14.81 14.82 14.99 14.99 15.51 16.21 16.21 16.54 16.65 17.60 17.60 17.77 17.77 18.37 18.37 18.53 18.53 20.34 20.34 20.72 20.72 20.84 21.69 21.69 22.25 22.25 23.81 24.23 24.23 24.52 24.66 24.66 25.53 27.17 27.35

Further known sources of error: the electrons' incomplete convergence.
